# Phonons of S3 in DFT: MnSnN6O18

Calculated with VASP (r²SCAN+rVV10) and phonopy.

## The displacements

| Run | Atom | Displacement (Å) | Energy above the undisplaced cell (meV) | Restoring force over displacement (eV/Å²) | Electronic steps |
| --- | --- | --- | --- | --- | --- |
| 1 | N 1 | −0.0103 0.0053 0.0163 | 9.15 | 44.489 | 24 |
| 2 | N 1 | −0.0024 0.0119 −0.0159 | 11.90 | 59.894 | 24 |
| 3 | N 1 | −0.0149 −0.0134 −0.0000 | 9.17 | 46.352 | 24 |
| 4 | N 3 | −0.0103 0.0053 0.0163 | 9.17 | 45.654 | 24 |
| 5 | N 3 | −0.0024 0.0119 −0.0159 | 10.74 | 53.243 | 24 |
| 6 | N 3 | −0.0149 −0.0134 −0.0000 | 16.86 | 85.670 | 24 |
| 7 | N 5 | −0.0103 0.0053 0.0163 | 16.71 | 83.754 | 24 |
| 8 | N 5 | −0.0024 0.0119 −0.0159 | 9.95 | 50.240 | 24 |
| 9 | N 5 | −0.0149 −0.0134 −0.0000 | 13.53 | 66.333 | 24 |
| 10 | O 13 | −0.0103 0.0053 0.0163 | 4.96 | 24.522 | 24 |
| 11 | O 13 | −0.0024 0.0119 −0.0159 | 2.59 | 13.525 | 24 |
| 12 | O 13 | −0.0149 −0.0134 −0.0000 | 4.96 | 25.722 | 24 |
| 13 | O 15 | −0.0103 0.0053 0.0163 | 2.87 | 13.424 | 24 |
| 14 | O 15 | −0.0024 0.0119 −0.0159 | 5.39 | 27.498 | 24 |
| 15 | O 15 | −0.0149 −0.0134 −0.0000 | 2.73 | 13.668 | 24 |
| 16 | O 17 | −0.0103 0.0053 0.0163 | 3.67 | 18.807 | 24 |
| 17 | O 17 | −0.0024 0.0119 −0.0159 | 5.47 | 27.256 | 24 |
| 18 | O 17 | −0.0149 −0.0134 −0.0000 | 6.14 | 29.991 | 24 |
| 19 | O 25 | −0.0103 0.0053 0.0163 | 5.24 | 27.669 | 24 |
| 20 | O 25 | −0.0024 0.0119 −0.0159 | 2.66 | 13.650 | 24 |
| 21 | O 25 | −0.0149 −0.0134 −0.0000 | 5.43 | 26.359 | 24 |
| 22 | O 27 | −0.0103 0.0053 0.0163 | 5.02 | 25.728 | 24 |
| 23 | O 27 | −0.0024 0.0119 −0.0159 | 7.47 | 36.810 | 24 |
| 24 | O 27 | −0.0149 −0.0134 −0.0000 | 3.70 | 18.445 | 24 |
| 25 | O 29 | −0.0103 0.0053 0.0163 | 7.22 | 36.166 | 24 |
| 26 | O 29 | −0.0024 0.0119 −0.0159 | 5.97 | 30.286 | 24 |
| 27 | O 29 | −0.0149 −0.0134 −0.0000 | 10.62 | 54.644 | 24 |
| 28 | O 37 | −0.0103 0.0053 0.0163 | 1.86 | 9.283 | 24 |
| 29 | O 37 | −0.0024 0.0119 −0.0159 | 2.23 | 11.336 | 24 |
| 30 | O 37 | −0.0149 −0.0134 −0.0000 | 12.34 | 60.167 | 24 |
| 31 | O 39 | −0.0103 0.0053 0.0163 | 9.97 | 49.580 | 24 |
| 32 | O 39 | −0.0024 0.0119 −0.0159 | 2.30 | 11.058 | 24 |
| 33 | O 39 | −0.0149 −0.0134 −0.0000 | 3.18 | 15.663 | 24 |
| 34 | O 41 | −0.0103 0.0053 0.0163 | 1.96 | 8.474 | 24 |
| 35 | O 41 | −0.0024 0.0119 −0.0159 | 7.07 | 35.993 | 24 |
| 36 | O 41 | −0.0149 −0.0134 −0.0000 | 2.35 | 11.328 | 27 |
| 37 | Mn 49 | −0.0103 0.0053 0.0163 | 1.42 | 7.004 | 24 |
| 38 | Mn 49 | −0.0024 0.0119 −0.0159 | 1.60 | 8.008 | 24 |
| 39 | Mn 49 | −0.0149 −0.0134 −0.0000 | 1.84 | 9.277 | 24 |
| 40 | Sn 51 | −0.0103 0.0053 0.0163 | 4.40 | 22.035 | 24 |
| 41 | Sn 51 | −0.0024 0.0119 −0.0159 | 4.28 | 21.427 | 24 |
| 42 | Sn 51 | −0.0149 −0.0134 −0.0000 | 4.17 | 20.872 | 24 |
| 43 | N 1 | 0.0103 −0.0053 −0.0163 | 8.83 | 45.408 | 24 |
| 44 | N 1 | 0.0024 −0.0119 0.0159 | 11.51 | 57.244 | 24 |
| 45 | N 1 | 0.0149 0.0134 0.0000 | 9.15 | 45.246 | 24 |
| 46 | N 3 | 0.0103 −0.0053 −0.0163 | 9.04 | 45.384 | 24 |
| 47 | N 3 | 0.0024 −0.0119 0.0159 | 10.63 | 53.664 | 24 |
| 48 | N 3 | 0.0149 0.0134 0.0000 | 16.05 | 79.123 | 24 |
| 49 | N 5 | 0.0103 −0.0053 −0.0163 | 15.75 | 78.741 | 24 |
| 50 | N 5 | 0.0024 −0.0119 0.0159 | 9.80 | 48.528 | 24 |
| 51 | N 5 | 0.0149 0.0134 0.0000 | 13.75 | 70.181 | 24 |
| 52 | O 13 | 0.0103 −0.0053 −0.0163 | 4.76 | 24.045 | 24 |
| 53 | O 13 | 0.0024 −0.0119 0.0159 | 2.84 | 13.614 | 24 |
| 54 | O 13 | 0.0149 0.0134 0.0000 | 4.92 | 23.696 | 24 |
| 55 | O 15 | 0.0103 −0.0053 −0.0163 | 2.45 | 13.137 | 24 |
| 56 | O 15 | 0.0024 −0.0119 0.0159 | 5.73 | 28.106 | 24 |
| 57 | O 15 | 0.0149 0.0134 0.0000 | 2.76 | 13.777 | 24 |
| 58 | O 17 | 0.0103 −0.0053 −0.0163 | 4.10 | 20.053 | 24 |
| 59 | O 17 | 0.0024 −0.0119 0.0159 | 4.94 | 24.868 | 24 |
| 60 | O 17 | 0.0149 0.0134 0.0000 | 6.14 | 31.406 | 24 |
| 61 | O 25 | 0.0103 −0.0053 −0.0163 | 5.58 | 26.408 | 24 |
| 62 | O 25 | 0.0024 −0.0119 0.0159 | 2.84 | 13.833 | 24 |
| 63 | O 25 | 0.0149 0.0134 0.0000 | 5.38 | 27.638 | 24 |
| 64 | O 27 | 0.0103 −0.0053 −0.0163 | 5.58 | 27.280 | 24 |
| 65 | O 27 | 0.0024 −0.0119 0.0159 | 6.67 | 33.969 | 24 |
| 66 | O 27 | 0.0149 0.0134 0.0000 | 3.67 | 18.406 | 24 |
| 67 | O 29 | 0.0103 −0.0053 −0.0163 | 6.77 | 33.752 | 24 |
| 68 | O 29 | 0.0024 −0.0119 0.0159 | 6.54 | 32.268 | 24 |
| 69 | O 29 | 0.0149 0.0134 0.0000 | 9.96 | 48.334 | 24 |
| 70 | O 37 | 0.0103 −0.0053 −0.0163 | 1.88 | 9.299 | 24 |
| 71 | O 37 | 0.0024 −0.0119 0.0159 | 2.32 | 11.317 | 24 |
| 72 | O 37 | 0.0149 0.0134 0.0000 | 13.64 | 69.808 | 24 |
| 73 | O 39 | 0.0103 −0.0053 −0.0163 | 11.46 | 57.662 | 24 |
| 74 | O 39 | 0.0024 −0.0119 0.0159 | 2.17 | 11.261 | 24 |
| 75 | O 39 | 0.0149 0.0134 0.0000 | 3.09 | 15.654 | 24 |
| 76 | O 41 | 0.0103 −0.0053 −0.0163 | 1.41 | 8.357 | 24 |
| 77 | O 41 | 0.0024 −0.0119 0.0159 | 8.18 | 40.361 | 24 |
| 78 | O 41 | 0.0149 0.0134 0.0000 | 2.22 | 11.504 | 24 |
| 79 | Mn 49 | 0.0103 −0.0053 −0.0163 | 1.42 | 7.006 | 24 |
| 80 | Mn 49 | 0.0024 −0.0119 0.0159 | 1.60 | 8.002 | 24 |
| 81 | Mn 49 | 0.0149 0.0134 0.0000 | 1.84 | 9.285 | 24 |
| 82 | Sn 51 | 0.0103 −0.0053 −0.0163 | 4.40 | 22.044 | 24 |
| 83 | Sn 51 | 0.0024 −0.0119 0.0159 | 4.28 | 21.429 | 24 |
| 84 | Sn 51 | 0.0149 0.0134 0.0000 | 4.17 | 20.870 | 24 |

## The run that the report quotes

```
DAV:  18    -0.425751417035E+03   -0.38006E-04   -0.47296E-04 16616   0.182E-01    0.277E-02
DAV:  19    -0.425751432211E+03   -0.15176E-04   -0.73115E-05 17252   0.747E-02    0.259E-02
DAV:  20    -0.425751444331E+03   -0.12119E-04   -0.15284E-05 12212   0.298E-02    0.161E-02
DAV:  21    -0.425751456826E+03   -0.12496E-04   -0.48523E-06  8780   0.249E-02    0.859E-03
DAV:  22    -0.425751471914E+03   -0.15088E-04   -0.36497E-06  8056   0.260E-02    0.371E-03
DAV:  23    -0.425751481287E+03   -0.93726E-05   -0.54538E-06  8900   0.194E-02    0.263E-03
DAV:  24    -0.425751481804E+03   -0.51739E-06   -0.14063E-06  6832   0.184E-02
   1 F= -.42575148E+03 E0= -.42575148E+03  d E =-.170484E-13  mag=     9.9999
```

```
  FREE ENERGIE OF THE ION-ELECTRON SYSTEM (eV)
  ---------------------------------------------------
  free  energy   TOTEN  =      -425.75148180 eV

  energy  without entropy=     -425.75148180  energy(sigma->0) =     -425.75148180
 POSITION                                       TOTAL-FORCE (eV/Angst)
 -----------------------------------------------------------------------------------
     -5.79262      0.27314     -5.75074         0.004651     -0.015146     -0.011031
     -3.40489      2.46580      1.02953         0.010552     -0.018153     -0.000366
     -4.68067     -0.50098      3.83917         1.362929      1.044886      0.321878
     -7.05351     -2.68029     -2.94109        -0.005292     -0.013779      0.001390
     -5.38632      1.19563     -1.64645         0.005683     -0.010609      0.004483
    -11.07653     -3.85382      5.13346         0.006084     -0.026469     -0.002870
     -9.99874     -2.43184     -1.02473        -0.013952      0.003383     -0.013264
     -7.61102     -0.23918      5.75553        -0.006574      0.024213      0.025866
     -6.35012      2.71425      2.94589         0.015445      0.018910     -0.005571
     -8.73785      0.52159     -3.83438        -0.024583     -0.011125     -0.000394
     -2.32710      3.88778     -5.12866        -0.013581      0.006862      0.010125
     -8.01731     -1.16167      1.65125        -0.020790     -0.009370     -0.000732
     -2.16789      5.17627     -4.92573         0.000516     -0.002943     -0.011345
     -7.85809      0.12682      1.85418         0.000761      0.003141     -0.005725
     -2.53988      4.59123     -2.16536         0.012987     -0.000069      0.006206
     -8.23008     -0.45822      4.61455         0.004389     -0.006758     -0.023886
     -7.00459      2.00974      3.84858        -0.004693     -0.005951      0.017429
     -9.39231     -0.18292     -2.93168         0.014948      0.012928      0.006475
     -5.54554     -0.09286     -1.84939         0.007292      0.001586      0.011212
    -11.23575     -5.14231      4.93053         0.011008      0.020764      0.015332
     -5.17355      0.49218     -4.60976        -0.000882      0.004810      0.013951
    -10.86375     -4.55727      2.17016        -0.000281      0.007743      0.005231
     -4.01132      0.21688      2.93648        -0.195598     -0.172193      0.053044
     -6.39904     -1.97578     -3.84379         0.002684     -0.000717     -0.014491
    -10.10025      1.39453      0.51392        -0.005468      0.015924      0.006971
     -3.39844      1.37755      0.51152        -0.005645      0.018194      0.002532
     -5.29252      4.69276     -1.75608        -0.232925     -0.174924     -0.103480
     -6.66864     -2.56633     -1.75883         0.005254      0.002356      0.011486
     -4.57903      1.83691     -2.27440        -0.005811      0.004846     -0.014671
    -10.26924     -3.21253      4.50552        -0.001730      0.008316     -0.010647
    -10.00519     -1.34359     -0.50672         0.008149     -0.009366     -0.000481
     -3.30338     -1.36057     -0.50912         0.003883     -0.018963     -0.007788
     -6.73499      2.60029      1.76363        -0.005557     -0.003366     -0.008996
     -8.11111     -4.65880      1.76088         0.001915      0.002754     -0.005721
     -3.13439      3.24649     -4.50072         0.011882     -0.006265      0.004545
     -8.82460     -1.80295      2.27919         0.007647      0.000943      0.006888
     -5.58609     -1.16507      3.47239        -0.874666     -0.665133     -0.291033
     -7.97382     -3.35773     -3.30788         0.001162      0.004595     -0.001189
     -6.13377      1.64969     -0.76396        -0.005267      0.000014      0.004758
     -7.50989     -5.60939     -0.76671        -0.005964      0.010794      0.014538
     -5.34511     -3.78020      0.56538         0.006671      0.005939     -0.013770
     -3.96900      3.47888      0.56813         0.002161      0.005751     -0.015872
     -5.42982      3.39169      3.31267        -0.006673     -0.006228      0.000836
     -7.81754      1.19903     -3.46759         0.013633      0.007876      0.004335
     -5.89375      5.64335      0.77150         0.004663     -0.004273     -0.012536
     -7.26986     -1.61573      0.76875         0.007831     -0.000436     -0.007889
     -9.43464     -3.44492     -0.56333         0.000199     -0.005989      0.021161
     -8.05852      3.81416     -0.56058        -0.003873     -0.008196      0.009679
     -7.38987     -3.61256      0.00102        -0.008136     -0.009261     -0.007093
     -6.01376      3.64652      0.00377         0.020635      0.016859      0.010083
     -4.54477     -1.08784     -3.38893        -0.007713      0.009457     -0.000738
     -2.15705      1.10482      3.39133        -0.099961     -0.058160      0.001145
 -----------------------------------------------------------------------------------
    total drift:                                0.000081      0.000170     -0.000011
```

## Frequencies at the wave vectors that the supercell holds, in THz

(0.500, 0.500, 0.500): 1.04 1.46 1.64 1.72 1.74 2.02 2.22 2.26 2.53 2.67 2.69 3.11 3.39 3.47 3.58 3.72 4.03 4.15 4.24 4.31 4.52 4.74 4.76 5.02 5.06 5.36 5.49 5.93 5.95 6.07 6.18 6.41 6.72 7.30 7.33 7.46 9.11 10.07 10.14 10.65 10.88 11.25 21.43 21.51 21.68 21.71 21.95 22.03 22.18 22.32 22.50 22.51 23.15 23.19 23.44 23.45 23.48 23.53 23.63 23.67 30.07 30.18 30.47 30.50 31.09 31.32 37.38 38.03 38.18 38.28 39.73 40.03 46.77 47.05 47.12 47.81 48.09 48.83

Further known sources of error: the phonons' missing dipole–dipole term.
